# Thermoelectric transport: KEr3Te3Br18Cl4, polymorph S620

The nominal charges in KEr3Te3Br18Cl4 are K +1, Er +3, Te +4, Br -1 and Cl -1.

Seebeck coefficient from the bands alone at 300 K, by net doping, for S620 with a gap of 2.26 eV, in μV/K (VASP, r²SCAN without spin–orbit coupling; BoltzTraP2; ± is the largest change with a tenth of the k-points left out)
| State | Carriers | 10¹⁸ per cm³ | 10¹⁹ | 10²⁰ | 10¹⁹, with the rate following the density of states |
| --- | --- | --- | --- | --- | --- |
| S620 | holes (too heavy for band transport) | +595 | +396 ± 1 | +192 | +408 |
| S620 | electrons (too heavy for band transport) | −682 | −483 ± 1 | −284 | −505 |

No power factor or zT
Neither is given for holes and electrons, since their scattering wasn't calculated.
